# A search for the full decomposition for F1-1: K2Na2Ca10Ag3HgCl28

Its self-consistent runs, the preliminary ones and those for corrections included. Energies and band edges depend on the cutoff and k-points, and different programs and functionals share no zero
| Program | Functional | Cutoff (eV) | Cell | Å³/atom | k-points | Energy (eV) | Pressure (GPa) | Largest force (eV/Å) |
| --- | --- | --- | --- | --- | --- | --- | --- | --- |
| VASP | r2scan+rvv10 (spin) | 500 | Ag1Cl1 | 21.444 | 10 | −25.80402 |  | 0.0000 |
| VASP | r2scan+rvv10 | 600 | Ag1Cl1 | 20.829 | 8 | −25.82017 | 0.029 | 0.0000 |
| VASP | r2scan+rvv10 | 600 | Ag1Cl1 | 20.829 | 29 | −25.83056 | 0.046 | 0.0000 |
| VASP | r2scan+rvv10 (spin) | 500 | Ca4Cl8 | 27.810 | 8 | −126.04360 |  | 0.0229 |
| VASP | r2scan+rvv10 | 600 | Ca4Cl8 | 27.161 | 6 | −126.08878 | 0.046 | 0.0058 |
| VASP | r2scan+rvv10 | 600 | Ca4Cl8 | 27.161 | 20 | −126.09356 | 0.093 | 0.0058 |
| VASP | r2scan+rvv10 (spin) | 500 | Hg2Cl2 | 28.271 | 12 | −111.72820 |  | 0.0287 |
| VASP | r2scan+rvv10 | 600 | Hg2Cl2 | 26.911 | 8 | −111.76092 | −0.021 | 0.0008 |
| VASP | r2scan+rvv10 | 600 | Hg2Cl2 | 26.911 | 27 | −111.76523 | 0.081 | 0.0091 |
| VASP | r2scan+rvv10 (spin) | 500 | Na1Cl1 | 21.943 | 10 | −13.30872 |  | 0.0000 |
| VASP | r2scan+rvv10 | 600 | Na1Cl1 | 21.407 | 8 | −13.31157 | 0.001 | 0.0000 |
| VASP | r2scan+rvv10 | 600 | Na1Cl1 | 21.407 | 22 | −13.31332 | 0.087 | 0.0000 |
| VASP | r2scan+rvv10 (spin) | 500 | K4Ca8Cl20 | 24.955 | 5 | −326.78875 |  | 0.0339 |
| VASP | r2scan+rvv10 | 600 | K4Ca8Cl20 | 24.210 | 4 | −326.92789 | 0.021 | 0.0173 |
| VASP | r2scan+rvv10 | 600 | K4Ca8Cl20 | 24.210 | 12 | −326.93379 | 0.091 | 0.0182 |
| VASP | r2scan+rvv10 (spin) | 500 | Ag2Cl2 | 21.457 | 22 | −51.61039 |  | 0.0165 |
| VASP | r2scan+rvv10 | 600 | Ag2Cl2 | 20.805 | 14 | −51.65873 | 0.026 | 0.0067 |
| VASP | r2scan+rvv10 | 600 | Ag2Cl2 | 20.805 | 74 | −51.66153 | 0.107 | 0.0050 |
| VASP | r2scan+rvv10 (spin) | 500 | Cl16Ca8 | 25.134 | 5 | −252.26196 |  | 0.0472 |
| VASP | r2scan+rvv10 | 600 | Cl16Ca8 | 24.484 | 5 | −252.37546 | 0.020 | 0.0044 |
| VASP | r2scan+rvv10 | 600 | Cl16Ca8 | 24.484 | 16 | −252.37615 | 0.073 | 0.0047 |
| VASP | r2scan+rvv10 (spin) | 500 | Ca2Cl4 | 28.445 | 10 | −62.99577 |  | 0.0089 |
| VASP | r2scan+rvv10 | 600 | Ca2Cl4 | 27.323 | 10 | −63.03186 | 0.008 | 0.0036 |
| VASP | r2scan+rvv10 | 600 | Ca2Cl4 | 27.323 | 35 | −63.03462 | 0.057 | 0.0029 |
| VASP | r2scan+rvv10 (spin) | 500 | Ca12Ag4 | 34.456 | 6 | −217.69740 |  | 0.0633 |
| VASP | r2scan+rvv10 (spin) | 600 | Ca12Ag4 | 33.990 | 9 | −218.13923 | −0.049 | 0.0078 |
| VASP | r2scan+rvv10 (spin) | 600 | Ca12Ag4 | 33.898 | 9 | −218.13959 | −0.000 | 0.0045 |
| VASP | r2scan+rvv10 | 600 | Ca12Ag4 | 33.990 | 24 | −217.85537 | −0.128 | 0.0154 |
| VASP | r2scan+rvv10 (spin) | 500 | Ca12Hg4 | 35.199 | 6 | −340.39682 |  | 0.0805 |
| VASP | r2scan+rvv10 (spin) | 600 | Ca12Hg4 | 34.694 | 9 | −340.55757 | −0.014 | 0.0034 |
| VASP | r2scan+rvv10 (spin) | 600 | Ca12Hg4 | 34.653 | 9 | −340.55649 | 0.000 | 0.0074 |
| VASP | r2scan+rvv10 | 600 | Ca12Hg4 | 34.694 | 24 | −340.41364 | 0.011 | 0.0442 |
| VASP | r2scan+rvv10 (spin) | 500 | Ca10Ag4Hg2 | 29.685 | 5 | −294.45679 |  | 0.0565 |
| VASP | r2scan+rvv10 (spin) | 600 | Ca10Ag4Hg2 | 28.962 | 5 | −294.64733 | 0.033 | 0.0140 |
| VASP | r2scan+rvv10 | 500 | Ca10Ag4Hg2 | 28.962 | 12 | −294.61007 |  | 0.0557 |
| VASP | r2scan+rvv10 (spin) | 500 | Ca10Ag4Hg2 | 28.962 | 12 | −294.61015 |  | 0.0528 |
| VASP | r2scan+rvv10 (spin) | 500 | Ca10Ag4Hg2 | 28.962 | 12 | −294.61202 |  | 0.0488 |
| VASP | r2scan+rvv10 (spin) | 600 | Ca10Ag4Hg2 | 28.962 | 18 | −294.76164 | 0.070 | 0.0477 |
| VASP | r2scan+rvv10 (spin) | 500 | Ca10Ag6 | 29.279 | 5 | −233.17029 |  | 0.0720 |
| VASP | r2scan+rvv10 | 600 | Ca10Ag6 | 28.935 | 5 | −233.35148 | −0.013 | 0.0031 |
| VASP | r2scan+rvv10 (spin) | 500 | Ca10Ag6 | 28.935 | 12 | −233.08098 |  | 0.0699 |
| VASP | r2scan+rvv10 | 500 | Ca10Ag6 | 28.935 | 12 | −233.08100 |  | 0.0700 |
| VASP | r2scan+rvv10 | 600 | Ca10Ag6 | 28.935 | 18 | −233.25098 | 0.095 | 0.0455 |
| VASP | r2scan+rvv10 (spin) | 500 | Ca8Hg4 | 31.436 | 6 | −293.61082 |  | 0.0600 |
| VASP | r2scan+rvv10 | 600 | Ca8Hg4 | 30.651 | 10 | −293.70006 | 0.014 | 0.0090 |
| VASP | r2scan+rvv10 (spin) | 500 | Ca8Hg4 | 30.651 | 24 | −293.63767 |  | 0.0528 |
| VASP | r2scan+rvv10 | 500 | Ca8Hg4 | 30.651 | 24 | −293.63769 |  | 0.0521 |
| VASP | r2scan+rvv10 | 600 | Ca8Hg4 | 30.651 | 36 | −293.70251 | −0.081 | 0.0420 |
